# Phonons of FeCl3 in DFT: MnVFeCl8

Calculated with VASP (r²SCAN+rVV10) and phonopy.

## The displacements

| Run | Atom | Displacement (Å) | Energy above the undisplaced cell (meV) | Restoring force over displacement (eV/Å²) | Electronic steps |
| --- | --- | --- | --- | --- | --- |
| 1 | Cl 1 | −0.0100 0.0173 0.0000 | 1.33 | 5.623 | 27 |
| 2 | Cl 1 | 0.0100 0.0173 0.0000 | 1.28 | 5.378 | 25 |
| 3 | Cl 1 | −0.0089 −0.0052 −0.0171 | 1.85 | 7.611 | 40 |
| 4 | Fe 49 | −0.0089 −0.0052 −0.0171 | 1.83 | 7.619 | 27 |
| 5 | Cl 1 | 0.0100 −0.0173 0.0000 | 1.26 | 5.441 | 25 |
| 6 | Cl 1 | −0.0100 −0.0173 0.0000 | 1.31 | 5.619 | 25 |
| 7 | Cl 1 | 0.0089 0.0052 0.0171 | 1.51 | 7.234 | 40 |
| 8 | Fe 49 | 0.0089 0.0052 0.0171 | 1.65 | 7.426 | 25 |

## The run that the report quotes

```
DAV:  21    -0.591699111336E+03   -0.10162E-03   -0.11973E-04  2808   0.907E-02    0.230E-02
DAV:  22    -0.591699063319E+03    0.48017E-04   -0.10691E-05  1648   0.361E-02    0.133E-02
DAV:  23    -0.591699080124E+03   -0.16805E-04   -0.29815E-06  1216   0.247E-02    0.754E-03
DAV:  24    -0.591699076162E+03    0.39621E-05   -0.21934E-06  1120   0.259E-02    0.505E-03
DAV:  25    -0.591699081547E+03   -0.53850E-05   -0.15952E-06  1120   0.221E-02    0.267E-03
DAV:  26    -0.591699088125E+03   -0.65781E-05   -0.20323E-06  1120   0.108E-02    0.173E-03
DAV:  27    -0.591699087351E+03    0.77352E-06   -0.17165E-06  1120   0.196E-02
   1 F= -.59169909E+03 E0= -.59169909E+03  d E =-.783234E-47  mag=    80.0000
```

```
  FREE ENERGIE OF THE ION-ELECTRON SYSTEM (eV)
  ---------------------------------------------------
  free  energy   TOTEN  =      -591.69908735 eV

  energy  without entropy=     -591.69908735  energy(sigma->0) =     -591.69908735
 POSITION                                       TOTAL-FORCE (eV/Angst)
 -----------------------------------------------------------------------------------
     -2.15092      6.98773    -10.22665        -0.031806     -0.019194     -0.042747
     -8.20056      6.98773    -10.22665        -0.000244     -0.001532      0.005238
     -5.17574     12.22687    -10.22665         0.000637     -0.002685      0.005261
     -5.17574      1.74858    -10.22665         0.000365      0.003872      0.002466
      0.87390      8.73411     -4.43105         0.000535     -0.000453      0.007817
     -5.17574      8.73411     -4.43105        -0.000784     -0.000778      0.006242
     -2.15092     13.97325     -4.43105        -0.000650     -0.000495      0.006228
     -2.15092      3.49496     -4.43105        -0.000359     -0.001924      0.006194
     -1.94746      3.60804    -10.22665        -0.004222      0.021740     -0.024500
     -7.99710      3.60804    -10.22665         0.003875     -0.000978      0.003613
     -4.97228      8.84718    -10.22665        -0.002698      0.001723      0.003263
     -4.97228     -1.63111    -10.22665         0.000016      0.001928      0.004245
      1.07737      5.35442     -4.43105        -0.000220      0.000293      0.007685
     -4.97228      5.35442     -4.43105        -0.001288      0.001070      0.006167
     -1.94746     10.59356     -4.43105         0.000003      0.000783      0.005956
     -1.94746      0.11527     -4.43105        -0.001202      0.000513      0.006884
     -1.07356      5.35662     -7.16015        -0.000795      0.001293     -0.004464
     -7.12321      5.35662     -7.16015        -0.001308      0.000039     -0.006091
     -4.09838     10.59576     -7.16015        -0.000912      0.000042     -0.006000
     -4.09838      0.11747     -7.16015        -0.001796     -0.000170     -0.006165
      1.95126      7.10300     -1.36455        -0.008278     -0.041518     -0.057804
     -4.09838      7.10300     -1.36455         0.001899      0.001418     -0.007607
     -1.07356     12.34215     -1.36455        -0.001584     -0.000993     -0.007282
     -1.07356      1.86385     -1.36455         0.000504      0.002368     -0.009113
     -4.10219     17.34855     -7.16015         0.001030     -0.001105     -0.005704
     -4.10219      6.87026     -7.16015        -0.000415     -0.000972     -0.005055
     -1.07737     12.10941     -7.16015         0.000897     -0.001302     -0.006054
     -7.12701     12.10941     -7.16015         0.000560     -0.001765     -0.005521
     -1.07737     19.09494     -1.36455         0.003952      0.003585     -0.019307
     -1.07737      8.61664     -1.36455         0.005901     -0.003398     -0.008040
      1.94746     13.85579     -1.36455        -0.001135     -0.001082     -0.008460
     -4.10219     13.85579     -1.36455         0.000537      0.000600     -0.007263
     -3.89873     13.96886     -7.16015         0.000831      0.001443     -0.006249
     -3.89873      3.49057     -7.16015         0.001051      0.000004     -0.005445
     -0.87390      8.72972     -7.16015         0.001607      0.001872     -0.004938
     -6.92355      8.72972     -7.16015         0.000660      0.000765     -0.005929
     -0.87390     15.71525     -1.36455         0.000191     -0.000427     -0.008619
     -0.87390      5.23695     -1.36455         0.003397      0.006643     -0.007112
      2.15092     10.47610     -1.36455        -0.020729      0.009189     -0.039133
     -3.89873     10.47610     -1.36455         0.001359      0.000457     -0.006508
     -4.97608     15.59997    -10.22665         0.005286      0.001046      0.003624
     -4.97608      5.12168    -10.22665         0.003045     -0.008035     -0.008952
     -1.95126     10.36082    -10.22665         0.003063      0.004462      0.004106
     -8.00091     10.36082    -10.22665         0.000096     -0.000542      0.005473
     -1.95126     17.34635     -4.43105         0.000284      0.000082      0.007428
     -1.95126      6.86806     -4.43105         0.001414      0.000631      0.007250
      1.07356     12.10721     -4.43105         0.000676     -0.000349      0.006685
     -4.97608     12.10721     -4.43105         0.001152      0.000636      0.006520
      3.01588      8.72675     -0.01559         0.071805      0.041590      0.132736
     -9.07447      5.23915    -11.58966        -0.009427      0.000722      0.008088
     -6.04965     10.47829    -11.58966         0.001605      0.001054      0.007740
     -6.04965      0.00000    -11.58966        -0.003956     -0.008761      0.007824
      0.00000      6.98553     -5.79406        -0.003780     -0.002311      0.000623
     -6.04965      6.98553     -5.79406         0.003678     -0.000443      0.003593
     -3.02482     12.22468     -5.79406        -0.001037     -0.000634      0.004840
     -3.02482      1.74638     -5.79406         0.000292      0.001992      0.003326
     -3.02482     15.71744     -5.79714         0.000927     -0.000367     -0.007187
     -3.02482      5.23915     -5.79714         0.000636      0.000775     -0.008116
      0.00000     10.47829     -5.79714        -0.001016      0.000651     -0.008200
     -6.04965     10.47829     -5.79714         0.000583      0.000723     -0.007248
      0.00000     17.46382     -0.00154        -0.017272     -0.003045      0.016147
      0.00000      6.98553     -0.00154        -0.032111      0.001522      0.025189
      3.02482     12.22468     -0.00154         0.023882     -0.013152      0.034546
     -3.02482     12.22468     -0.00154         0.000797      0.000886     -0.002185
 -----------------------------------------------------------------------------------
    total drift:                               -0.002365      0.001717      0.005651
```

## Frequencies at the wave vectors that the supercell holds, in THz

(0.000, 0.000, 0.500): 0.83 0.83 1.81 2.40 2.97 2.97 3.37 3.72 3.72 4.24 4.79 4.79 5.67 5.67 6.21 6.21 6.93 6.93 7.26 8.37 8.75 9.14 9.14 10.19

(0.000, 0.500, 0.000): 1.42 1.90 2.12 2.86 3.04 3.16 3.21 3.64 3.82 4.11 4.71 5.02 5.45 5.62 6.65 6.70 6.79 7.81 8.35 8.51 8.58 8.67 9.40 9.59

(0.000, 0.500, 0.500): 1.49 2.06 2.09 3.02 3.09 3.17 3.25 3.62 3.89 3.96 4.75 4.88 5.40 5.61 6.65 6.72 6.77 7.88 8.18 8.48 8.61 8.70 9.40 9.54

Further known sources of error: the phonons' missing dipole–dipole term; the mesh of k-points or wave vectors.
